# A search for the easiest sulfiding for S1: ZnSb12O19

Its self-consistent runs, the preliminary ones and those for corrections included. Energies and band edges depend on the cutoff and k-points, and different programs and functionals share no zero
| Program | Functional | Cutoff (eV) | Cell | Å³/atom | k-points | Energy (eV) | Pressure (GPa) | Largest force (eV/Å) |
| --- | --- | --- | --- | --- | --- | --- | --- | --- |
| VASP | r2scan+rvv10 (spin) | 500 | Sb8O12 | 16.799 | 8 | −300.57748 |  | 0.0782 |
| VASP | r2scan+rvv10 | 600 | Sb8O12 | 16.340 | 6 | −300.61836 | 0.065 | 0.0147 |
| VASP | r2scan+rvv10 | 600 | Sb8O12 | 16.340 | 18 | −300.62716 | 0.037 | 0.0147 |
| VASP | r2scan+rvv10 (spin) | 500 | Zn4Sb8O16 | 15.572 | 6 | −371.18231 |  | 0.1352 |
| VASP | r2scan+rvv10 | 600 | Zn4Sb8O16 | 15.247 | 5 | −371.21574 | −0.005 | 0.0056 |
| VASP | r2scan+rvv10 | 600 | Zn4Sb8O16 | 15.247 | 12 | −371.22190 | 0.154 | 0.0061 |
| VASP | r2scan+rvv10 (spin) | 500 | Sb8O12 | 18.829 | 3 | −300.31482 |  | 0.0093 |
| VASP | r2scan+rvv10 | 600 | Sb8O12 | 17.194 | 3 | −300.48117 | −0.010 | 0.0025 |
| VASP | r2scan+rvv10 | 600 | Sb8O12 | 17.194 | 8 | −300.53148 | −0.084 | 0.0152 |
| VASP | r2scan+rvv10 | 600 | S1H2 | 650.000 | 1 | −14.82476 | −0.001 | 0.0001 |
| VASP | r2scan+rvv10 | 600 | S1H2 | 650.000 | 1 | −14.82476 | −0.001 | 0.0002 |
| VASP | r2scan+rvv10 | 600 | O1H2 | 650.000 | 1 | −15.06425 | −0.002 | 0.0013 |
| VASP | r2scan+rvv10 | 600 | O1H2 | 650.000 | 1 | −15.06426 | −0.002 | 0.0012 |
| VASP | r2scan+rvv10 (spin) | 500 | Zn1S1 | 19.557 | 10 | −18.26099 |  | 0.0000 |
| VASP | r2scan+rvv10 | 600 | Zn1S1 | 19.424 | 8 | −18.22791 | 0.002 | 0.0000 |
| VASP | r2scan+rvv10 | 600 | Zn1S1 | 19.424 | 29 | −18.27162 | −0.168 | 0.0000 |
| VASP | r2scan+rvv10 (spin) | 500 | Sb8S8O4 | 23.854 | 7 | −302.11518 |  | 0.1092 |
| VASP | r2scan+rvv10 | 600 | Sb8S8O4 | 22.263 | 6 | −302.28356 | 0.016 | 0.0047 |
| VASP | r2scan+rvv10 | 600 | Sb8S8O4 | 22.263 | 31 | −302.27253 | 0.082 | 0.0242 |
